# Powder patterns and thermal motion: CsRbAgBrF2, polymorph S191

DFT here is VASP in r²SCAN+rVV10.

The nominal charges in CsRbAgBrF2 are Cs +1, Rb +1, Ag +1, Br -1 and F -1.

Conventional cell of polymorph S191 at 300 K, from DFT's static cell and the learned potential's expansion by zero-point and thermal motion together
| Space group | a (Å) | b | c | α (°) | β | γ |
| --- | --- | --- | --- | --- | --- | --- |
| Pm | 6.953 | 4.262 | 10.444 | 90.0 | 94.0 | 90.0 |

Its highest X-ray peaks from 2θ = 3.1° to 70°, simulated for a wavelength of 1.5406 Å and lines 0.12° wide, each given by the reflection that adds the most at its top, and how far the learned potential's own cell would shift that
| h k l | d (Å) | 2θ (°) | Peak's height (highest = 100) | Shift in 2θ (°) |
| --- | --- | --- | --- | --- |
| 2 0 0 | 3.468 | 25.67 | 47 | −0.24 |
| 1 1 1 | 3.390 | 26.27 | 34 | 0.08 |
| 1 1 −2 | 3.032 | 29.44 | 100 | 0.15 |
| 1 1 2 | 2.928 | 30.50 | 31 | 0.03 |
| 2 1 1 | 2.571 | 34.87 | 23 | −0.10 |
| 0 2 0 | 2.131 | 42.38 | 25 | 0.46 |

Mean square displacements in S191 at 300 K, in the learned potential (Å²)
| F | Br | Rb | Ag | Cs |
| --- | --- | --- | --- | --- |
| 0.0277 | 0.0324 | 0.0240 | 0.0403 | 0.0240 |

Limits and warnings
Texture, absorption, anomalous scattering and diffuse scattering are left out.
With the force constants interpolated between the supercell's own wave vectors, S191 has imaginary modes down to 0.10i THz, which are left out of any sum that meets them. At q = (−1/23, 2/23, 4/23) in the conventional cell's reciprocal axes, interpolation gives 0.10i THz, and a supercell that holds that wave vector gives 0.33 THz. So that mode is an artefact of the interpolation.
In S191 42% of the rms force at 300 K isn't harmonic, so its values at that temperature and above are rough.
No separate long-range electric term is added to the phonons, so the splitting of longitudinal from transverse optical modes is missing at Γ and rough near it.
